# Optical properties: Ce2Zn3Te4F6, polymorph S5

The nominal charges in Ce2Zn3Te4F6 are Ce +4, Zn +2, Te -2 and F -1.

Optical properties of Ce2Zn3Te4F6 in polymorph S5
Structure: S5 (P1), 60 atoms
Spins: collinear, with opposed sublattices, the lowest order found in this cell; U − J: Ce 5.2 eV, as calculated in VASP for this composition, from linear response
Method: independent electrons in r²SCAN+rVV10+U, shifted by 0.47 eV to HSE06's gap
Left out: excitons, local fields (not in the ±; a field response has them), transitions that need a phonon, spin–orbit coupling in the spectrum, bands over 22 eV up, transitions within an open shell
Not converged: absorption just above the edge, and so its onset and a film's efficiency
Not in the ±: the run for the spin–orbit change ended well above an earlier try of its own, so probably in a higher filling of the 4f shell. The band edges are tellurium's, so that should matter little, but it wasn't tested
Not in the ±: the run with spin–orbit coupling ended with another net spin moment than the run without it (1.8 μB against 0.0), so the gap's change includes a change of the spins, and is unreliable


VASP, diagonal of the static dielectric tensor before the shift (principal values and birefringence use the whole tensor)
     E(ev)        X           Y           Z
    0.000000    6.743630    5.470882    6.139705

VASP, HSE06's levels at the band edges (eV)
 spin component 2
 k-point     1 :       0.0000    0.0000    0.0000
  band No.  band energies     occupation
    251       3.5908      1.00000
    252       4.1044      1.00000
    253       6.1547      0.00000
    254       6.3434      0.00000
 spin component 1
 k-point     2 :       0.5000    0.0000    0.0000
  band No.  band energies     occupation
    251       3.2046      1.00000
    252       3.4745      1.00000
    253       5.9883      0.00000
    254       6.1877      0.00000

Direct transitions in r²SCAN+rVV10+U, with oscillator strengths f along x, y, z
lowest: 1.555 eV at (0, 0.5, 0) in spin 1, (Te p 83%) → (Te p 78%), f = 0.0717, 0.0029, 0.0017

First and highest prominent peaks of the mean ε₂ below 12 eV
3.50 eV: 5.54, Te p → Te p 36% and Te p → Zn s 18%
5.58 eV: 8.12, Te p → Ce f 28% and Te p → Ce d 11%

Gap within each spin, in r²SCAN+U and in HSE06, both at 500 eV on a 2×1×1 mesh plus the band edges' points, with no rVV10 (eV)
spin 1: 1.42, 1.88
spin 2: 1.43, 1.89

Highest prominent peak of the loss function below 22 eV
15.4 eV: 1.97

Colour of daylight after 10 µm (CIELAB)
after the shift: L* 43, a* 62, b* 72
with no shift: L* 2, a* 19, b* 4

Values (± is the change between k-meshes, and at least the last digit; the spectrum's two meshes share their count along a₃)
Gap in r²SCAN+rVV10+U (eV): 1.41
Gap in HSE06 (eV): 1.88 ± 0.01
Least direct gap after the shift (eV): 2.03 ± 0.01
Gap in HSE06 with r²SCAN+U's spin–orbit change (eV): 1.84 ± 0.01
Mean electronic permittivity after the shift: 5.65 ± 0.08
Most that the missing bands could add to it, by the sum rule: 0.51
Mean permittivity with no shift: 6.12
Mean index at 1064 nm: 2.434 ± 0.020
Birefringence at 1064 nm without local fields: 0.387 ± 0.025
Energy at which absorption first reaches 1 per µm (eV): 2.43 ± 0.40
Absorption 0.5 eV above the least direct gap (1/µm): 2.3 ± 0.7
Ideal solar efficiency of a 500 nm film (%): 13.2 ± 2.1
Solar limit of a perfect absorber with the same gap (%): 25.3 ± 0.2

Wall time and hardware
r²SCAN+rVV10+U, self-consistent (for the spectrum; the 2 passes that it took to settle the electrons), in VASP at 600 eV, 60 atoms of S5 (P1), 8 k-points, 330 bands: 6380 s on 60 CPU cores (Intel(R) Xeon(R) Processor)
r²SCAN+rVV10+U, dielectric function at the held density (for the spectrum), in VASP at 600 eV, 60 atoms of S5 (P1), 1 k-point, 660 bands: 186 s on 60 CPU cores (Intel(R) Xeon(R) Processor)
r²SCAN+rVV10+U, dielectric function at the held density (for the spectrum), in VASP at 600 eV, 60 atoms of S5 (P1), 4 k-points, 660 bands: 707 s on 60 CPU cores (Intel(R) Xeon(R) Processor)
r²SCAN+rVV10+U, dipoles at single k-points at the held density (for the spectrum), in VASP at 600 eV, 60 atoms of S5 (P1), 3 k-points, 360 bands: 743 s on 60 CPU cores (Intel(R) Xeon(R) Processor)
r²SCAN+U, self-consistent (for HSE06's gap; the 2 passes that it took to settle the electrons), in VASP at 500 eV, 60 atoms of S5 (P1), 2 k-points, 330 bands: 3319 s on 30 CPU cores (Intel(R) Xeon(R) Processor)
r²SCAN+U, continued with the band edges' points (for HSE06's gap), in VASP at 500 eV, 60 atoms of S5 (P1), 2 k-points, 330 bands: 361 s on 30 CPU cores (Intel(R) Xeon(R) Processor)
HSE06, self-consistent from converged r²SCAN+U orbitals (for HSE06's gap), in VASP at 500 eV, 60 atoms of S5 (P1), 2 k-points, 300 bands: 1210 s on 30 CPU cores (Intel(R) Xeon(R) Processor)
r²SCAN+U, self-consistent (for the error bar of HSE06's gap; the 4 passes that it took to settle the electrons), in VASP at 500 eV, 60 atoms of S5 (P1), 1 k-point, 332 bands: 6211 s on 16 CPU cores (AMD EPYC)
r²SCAN+U, continued with the band edges' points (for the error bar of HSE06's gap), in VASP at 500 eV, 60 atoms of S5 (P1), 2 k-points, 330 bands: 342 s on 16 CPU cores (AMD EPYC)
HSE06, self-consistent from converged r²SCAN+U orbitals (for the error bar of HSE06's gap), in VASP at 500 eV, 60 atoms of S5 (P1), 2 k-points, 288 bands: 881 s on 16 CPU cores (AMD EPYC)
r²SCAN+U, self-consistent (for the spin–orbit change; the 2 passes that it took to settle the electrons), in VASP at 500 eV, 60 atoms of S5 (P1), 2 k-points, 330 bands: 1183 s on 60 CPU cores (AMD EPYC)
r²SCAN+U, continued with the band edges' points (for the spin–orbit change), in VASP at 500 eV, 60 atoms of S5 (P1), 2 k-points, 330 bands: 136 s on 60 CPU cores (AMD EPYC)
Rough PBE+U steps, only to start the orbitals of spinors (for the spin–orbit change; the 3 starts that it took to settle the electrons), in VASP at 500 eV, 60 atoms of S5 (P1), 2 k-points, 660 bands: 6214 s on 60 CPU cores (AMD EPYC)
r²SCAN+U with spin–orbit coupling, self-consistent (for the spin–orbit change; the 4 passes that it took to settle the electrons), in VASP at 500 eV, 60 atoms of S5 (P1), 2 k-points, 660 bands: 13994 s on 60 CPU cores (AMD EPYC)
r²SCAN+U with spin–orbit coupling, continued with the band edges' points (for the spin–orbit change), in VASP at 500 eV, 60 atoms of S5 (P1), 2 k-points, 660 bands: 552 s on 60 CPU cores (AMD EPYC)

Further known sources of error: the limited number of empty bands.
